# A search for the first reaction for F1-1: Na9CaCu9Hg6Pd2Br36

Its self-consistent runs, the preliminary ones and those for corrections included. Energies and band edges depend on the cutoff and k-points, and different programs and functionals share no zero
| Program | Functional | Cutoff (eV) | Cell | Å³/atom | k-points | Energy (eV) | Pressure (GPa) | Largest force (eV/Å) |
| --- | --- | --- | --- | --- | --- | --- | --- | --- |
| VASP | r2scan+rvv10 (spin) | 500 | Br4Cu3 | 24.373 | 6 | −86.81515 |  | 0.0419 |
| VASP | r2scan+rvv10 | 600 | Br4Cu3 | 23.673 | 8 | −86.79821 | 0.002 | 0.0011 |
| VASP | r2scan+rvv10 (spin) | 500 | Br4Cu3 | 23.673 | 10 | −86.76819 |  | 0.0186 |
| VASP | r2scan+rvv10 | 500 | Br4Cu3 | 23.673 | 10 | −86.76499 |  | 0.0056 |
| VASP | r2scan+rvv10 (spin) | 500 | Br4Cu3 | 23.673 | 18 | −86.76785 |  | 0.0176 |
| VASP | r2scan+rvv10 (spin) | 500 | Br8Cu6 | 23.673 | 13 | −173.54582 |  | 0.0093 |
| VASP | r2scan+rvv10 | 500 | Br4Cu3 | 23.673 | 14 | −86.76822 |  | 0.0040 |
| VASP | r2scan+rvv10 (spin) | 600 | Br4Cu3 | 23.673 | 20 | −86.77556 | 0.049 | 0.0066 |
| VASP | r2scan+rvv10 (spin) | 600 | Br4Cu3 | 23.673 | 20 | −86.77556 | 0.066 | 0.0067 |
| VASP | r2scan+rvv10 (spin) | 500 | Hg2Br4 | 34.572 | 9 | −152.83681 |  | 0.0221 |
| VASP | r2scan+rvv10 | 600 | Hg2Br4 | 32.119 | 7 | −152.87808 | 0.015 | 0.0023 |
| VASP | r2scan+rvv10 | 600 | Hg2Br4 | 32.093 | 7 | −152.87812 | 0.001 | 0.0008 |
| VASP | r2scan+rvv10 | 600 | Hg2Br4 | 32.093 | 32 | −152.90248 | −0.039 | 0.0151 |
| VASP | r2scan+rvv10 (spin) | 500 | Na1Br1 | 26.321 | 10 | −19.96829 |  | 0.0000 |
| VASP | r2scan+rvv10 | 600 | Na1Br1 | 25.461 | 8 | −19.97009 | 0.025 | 0.0000 |
| VASP | r2scan+rvv10 | 600 | Na1Br1 | 25.461 | 20 | −19.97332 | 0.043 | 0.0000 |
| VASP | r2scan+rvv10 (spin) | 500 | Pd4Br8 | 29.590 | 8 | −193.35502 |  | 0.1436 |
| VASP | r2scan+rvv10 | 600 | Pd4Br8 | 26.268 | 6 | −193.61720 | −0.023 | 0.0085 |
| VASP | r2scan+rvv10 | 600 | Pd4Br8 | 25.935 | 6 | −193.64694 | 0.055 | 0.0117 |
| VASP | r2scan+rvv10 | 600 | Pd4Br8 | 25.935 | 24 | −193.62685 | 0.113 | 0.0364 |
| VASP | r2scan+rvv10 (spin) | 500 | Hg3Pd5 | 16.907 | 14 | −253.15297 |  | 0.0484 |
| VASP | r2scan+rvv10 | 600 | Hg3Pd5 | 16.620 | 16 | −253.24622 | 0.018 | 0.0045 |
| VASP | r2scan+rvv10 (spin) | 500 | Hg3Pd5 | 16.620 | 39 | −253.19622 |  | 0.0222 |
| VASP | r2scan+rvv10 | 500 | Hg3Pd5 | 16.620 | 39 | −253.19622 |  | 0.0191 |
| VASP | r2scan+rvv10 | 600 | Hg3Pd5 | 16.620 | 64 | −253.26907 | −0.194 | 0.0175 |
| VASP | r2scan+rvv10 (spin) | 500 | Na6Ca1Br8 | 28.276 | 3 | −164.50874 |  | 0.0333 |
| VASP | r2scan+rvv10 | 600 | Na6Ca1Br8 | 27.272 | 3 | −164.52958 | 0.038 | 0.0033 |
| VASP | r2scan+rvv10 | 600 | Na6Ca1Br8 | 27.272 | 8 | −164.55187 | 0.036 | 0.0058 |
| VASP | r2scan+rvv10 (spin) | 500 | Cu1Pt3 | 14.472 | 21 | −164.24771 |  | 0.0000 |
| VASP | r2scan+rvv10 | 600 | Cu1Pt3 | 14.317 | 30 | −164.24999 | 0.106 | 0.0000 |
| VASP | r2scan+rvv10 (spin) | 500 | Cu1Pt3 | 14.317 | 74 | −164.25408 |  | 0.0000 |
| VASP | r2scan+rvv10 | 500 | Cu1Pt3 | 14.317 | 74 | −164.25409 |  | 0.0000 |
| VASP | r2scan+rvv10 | 600 | Cu1Pt3 | 14.317 | 336 | −164.26114 | 0.131 | 0.0000 |
| VASP | r2scan+rvv10 | 600 | Cu1Pt3 | 14.327 | 336 | −164.26664 | −0.019 | 0.0000 |
| VASP | r2scan+rvv10 (spin) | 500 | Cu1Pt1 | 13.589 | 28 | −61.91370 |  | 0.0000 |
| VASP | r2scan+rvv10 (spin) | 600 | Cu1Pt1 | 13.459 | 98 | −61.96180 | 0.083 | 0.0000 |
| VASP | r2scan+rvv10 (spin) | 600 | Cu1Pt1 | 13.455 | 98 | −61.96180 | 0.158 | 0.0000 |
| VASP | r2scan+rvv10 (spin) | 500 | Cu1Pt1 | 13.459 | 144 | −61.96965 |  | 0.0000 |
| VASP | r2scan+rvv10 | 500 | Cu1Pt1 | 13.459 | 144 | −61.96965 |  | 0.0000 |
| VASP | r2scan+rvv10 | 600 | Cu1Pt1 | 13.459 | 396 | −61.96692 | 0.135 | 0.0000 |
| VASP | r2scan+rvv10 (spin) | 500 | Cu3Pt5 | 14.056 | 10 | −288.04410 |  | 0.0000 |
| VASP | r2scan+rvv10 | 600 | Cu3Pt5 | 13.916 | 13 | −287.96632 | 0.229 | 0.0000 |
| VASP | r2scan+rvv10 (spin) | 500 | Cu3Pt5 | 13.916 | 32 | −288.15340 |  | 0.0000 |
| VASP | r2scan+rvv10 | 500 | Cu3Pt5 | 13.916 | 32 | −288.15340 |  | 0.0000 |
| VASP | r2scan+rvv10 | 600 | Cu3Pt5 | 13.916 | 49 | −288.22787 | 0.018 | 0.0000 |
| VASP | r2scan+rvv10 (spin) | 500 | Ca1Na2Br4 | 30.550 | 11 | −84.62855 |  | 0.0292 |
| VASP | r2scan+rvv10 | 600 | Ca1Na2Br4 | 29.218 | 8 | −84.64713 | 0.040 | 0.0013 |
| VASP | r2scan+rvv10 | 600 | Ca1Na2Br4 | 29.218 | 24 | −84.65698 | 0.032 | 0.0034 |
| VASP | r2scan+rvv10 (spin) | 500 | Ca2Br4 | 33.044 | 10 | −89.39726 |  | 0.0088 |
| VASP | r2scan+rvv10 | 600 | Ca2Br4 | 32.119 | 9 | −89.41488 | 0.013 | 0.0070 |
| VASP | r2scan+rvv10 | 600 | Ca2Br4 | 32.119 | 30 | −89.42229 | 0.006 | 0.0086 |
| VASP | r2scan+rvv10 (spin) | 500 | Cu1Br2 | 26.132 | 21 | −37.89992 |  | 0.0207 |
| VASP | r2scan+rvv10 (spin) | 600 | Cu1Br2 | 25.217 | 21 | −37.93072 | −0.018 | 0.0063 |
| VASP | r2scan+rvv10 (spin) | 600 | Cu1Br2 | 25.122 | 21 | −37.93105 | 0.013 | 0.0013 |
| VASP | r2scan+rvv10 (spin) | 600 | Cu1Br2 | 25.122 | 117 | −37.93084 | 0.036 | 0.0017 |
| VASP | r2scan+rvv10 | 500 | Cu1Br2 | 25.122 | 36 | −37.80992 |  | 0.0084 |
| VASP | r2scan+rvv10 (spin) | 500 | Cu1Br2 | 25.122 | 36 | −37.93491 |  | 0.0014 |
| VASP | r2scan+rvv10 (spin) | 500 | Cu2Br4 | 25.122 | 34 | −75.84621 |  | 0.0132 |
| VASP | r2scan+rvv10 (spin) | 500 | Cu1Br2 | 25.122 | 41 | −37.93497 |  | 0.0012 |
| VASP | r2scan+rvv10 (spin) | 500 | Cu2Br4 | 25.122 | 21 | −75.87163 |  | 0.0099 |
| VASP | r2scan+rvv10 (spin) | 500 | Cu2Br4 | 25.122 | 28 | −75.88803 |  | 0.0115 |
| VASP | r2scan+rvv10 (spin) | 500 | Cu1Br2 | 25.122 | 50 | −37.93508 |  | 0.0010 |
| VASP | r2scan+rvv10 (spin) | 500 | Cu2Br4 | 25.122 | 37 | −75.85666 |  | 0.0209 |
| VASP | r2scan+rvv10 (spin) | 500 | Cu1Br2 | 25.122 | 46 | −37.93512 |  | 0.0007 |
| VASP | r2scan+rvv10 (spin) | 600 | Cu2Br4 | 25.122 | 50 | −75.88121 | −0.038 | 0.0110 |
| VASP | r2scan+rvv10 (spin) | 500 | Cu1Br2 | 26.132 | 57 | −37.90015 |  | 0.0210 |
| VASP | r2scan+rvv10 (spin) | 500 | Cu2Br4 | 26.132 | 34 | −75.85753 |  | 0.0291 |
| VASP | r2scan+rvv10 (spin) | 500 | Cu1Br2 | 26.132 | 60 | −37.90014 |  | 0.0207 |
| VASP | r2scan+rvv10 (spin) | 600 | Cu2Br4 | 24.938 | 13 | −75.88659 | −0.019 | 0.0042 |
| VASP | r2scan+rvv10 (spin) | 600 | Cu2Br4 | 24.890 | 17 | −75.88864 | 0.009 | 0.0015 |
| VASP | r2scan+rvv10 (spin) | 600 | Cu2Br4 | 24.890 | 43 | −75.88855 | 0.021 | 0.0007 |
| VASP | r2scan+rvv10 (spin) | 500 | Cu1Pd1 | 13.234 | 19 | −31.80326 |  | 0.0000 |
| VASP | r2scan+rvv10 | 600 | Cu1Pd1 | 13.066 | 40 | −31.85589 | 0.115 | 0.0000 |
| VASP | r2scan+rvv10 (spin) | 500 | Cu1Pd1 | 13.066 | 70 | −31.84622 |  | 0.0000 |
| VASP | r2scan+rvv10 | 500 | Cu1Pd1 | 13.066 | 70 | −31.84622 |  | 0.0000 |
| VASP | r2scan+rvv10 | 600 | Cu1Pd1 | 13.066 | 168 | −31.85697 | 0.008 | 0.0000 |
